# A search for hops corrected by DFT for F1-1: Na2Li3In2Cu3Ag2Sn4S2O12

Its self-consistent runs
| Program | Functional | Cutoff (eV) | Cell | Å³/atom | k-points | Energy (eV) | Pressure (GPa) | Largest force (eV/Å) |
| --- | --- | --- | --- | --- | --- | --- | --- | --- |
| VASP | r2scan+rvv10 (charge -1) | 600 | Na3Li6Ag4Cu6In4Sn8O24S4 | 14.332 | 6 | −703.81003 | 1.777 | 0.4408 |
| VASP | r2scan+rvv10 (charge -1) | 600 | Na3Li6Ag4Cu6In4Sn8O24S4 | 14.332 | 6 | −703.90064 | 1.527 | 0.3636 |
| VASP | r2scan+rvv10 (charge -1) | 600 | Na3Li6Ag4Cu6In4Sn8O24S4 | 14.332 | 6 | −703.91734 | 1.400 | 0.2381 |
| VASP | r2scan+rvv10 (charge -1) | 600 | Na3Li6Ag4Cu6In4Sn8O24S4 | 14.332 | 6 | −703.94408 | 1.411 | 0.1640 |
| VASP | r2scan+rvv10 (charge -1) | 600 | Na3Li6Ag4Cu6In4Sn8O24S4 | 14.332 | 6 | −703.18933 | 2.237 | 0.4455 |
| VASP | r2scan+rvv10 (charge -1) | 600 | Na3Li6Ag4Cu6In4Sn8O24S4 | 14.332 | 6 | −703.30399 | 1.927 | 0.2026 |
| VASP | r2scan+rvv10 (charge -1) | 600 | Na3Li6Ag4Cu6In4Sn8O24S4 | 14.332 | 6 | −703.32186 | 1.893 | 0.1836 |
| VASP | r2scan+rvv10 (charge -1) | 600 | Na3Li6Ag4Cu6In4Sn8O24S4 | 14.332 | 6 | −703.33701 | 1.924 | 0.1505 |
| VASP | r2scan+rvv10 (charge -1) | 600 | Na3Li6Ag4Cu6In4Sn8O24S4 | 14.332 | 6 | −703.34725 | 1.924 | 0.1530 |
| VASP | r2scan+rvv10 (charge -1) | 600 | Na3Li6Ag4Cu6In4Sn8O24S4 | 14.332 | 6 | −703.12559 | 2.018 | 0.4337 |
| VASP | r2scan+rvv10 (charge -1) | 600 | Na3Li6Ag4Cu6In4Sn8O24S4 | 14.332 | 6 | −703.21884 | 1.668 | 0.4340 |
| VASP | r2scan+rvv10 (charge -1) | 600 | Na3Li6Ag4Cu6In4Sn8O24S4 | 14.332 | 6 | −703.24899 | 1.667 | 0.1939 |
| VASP | r2scan+rvv10 (charge -1) | 600 | Na3Li6Ag4Cu6In4Sn8O24S4 | 14.332 | 6 | −703.25898 | 1.700 | 0.1955 |
| VASP | r2scan+rvv10 (charge -1) | 600 | Na3Li6Ag4Cu6In4Sn8O24S4 | 14.332 | 6 | −703.23156 | 2.204 | 0.5195 |
| VASP | r2scan+rvv10 (charge -1) | 600 | Na3Li6Ag4Cu6In4Sn8O24S4 | 14.332 | 6 | −703.37121 | 1.923 | 0.2654 |
| VASP | r2scan+rvv10 (charge -1) | 600 | Na3Li6Ag4Cu6In4Sn8O24S4 | 14.332 | 6 | −703.37288 | 1.774 | 0.2027 |
| VASP | r2scan+rvv10 (charge -1) | 600 | Na3Li6Ag4Cu6In4Sn8O24S4 | 14.332 | 6 | −703.39688 | 1.769 | 0.1627 |
| VASP | r2scan+rvv10 (charge -1) | 600 | Na3Li6Ag4Cu6In4Sn8O24S4 | 14.332 | 6 | −703.40192 | 1.752 | 0.1767 |
